# Phonons of F1-1 in DFT: Ce3Tl2Zn2O9

Calculated with VASP (r²SCAN+rVV10) and phonopy.

## The displacements

| Run | Atom | Displacement (Å) | Energy above the undisplaced cell (meV) | Restoring force over displacement (eV/Å²) | Electronic steps |
| --- | --- | --- | --- | --- | --- |
| 1 | O 1 | 0.0200 −0.0000 0.0000 | 1.86 | 8.641 | 5 |
| 2 | O 1 | 0.0001 0.0200 0.0000 | 0.89 | 4.646 | 5 |
| 3 | O 1 | 0.0022 0.0020 0.0198 | 2.30 | 10.785 | 5 |
| 4 | O 2 | 0.0200 −0.0000 0.0000 | 1.77 | 8.196 | 5 |
| 5 | O 2 | 0.0001 0.0200 0.0000 | 1.79 | 8.838 | 5 |
| 6 | O 2 | 0.0022 0.0020 0.0198 | 1.71 | 9.066 | 5 |
| 7 | O 3 | 0.0200 −0.0000 0.0000 | 2.22 | 10.366 | 5 |
| 8 | O 3 | 0.0001 0.0200 0.0000 | 1.63 | 8.051 | 5 |
| 9 | O 3 | 0.0022 0.0020 0.0198 | 1.39 | 6.632 | 5 |
| 10 | O 4 | 0.0200 −0.0000 0.0000 | 1.67 | 8.038 | 5 |
| 11 | O 4 | 0.0001 0.0200 0.0000 | 1.86 | 9.919 | 5 |
| 12 | O 4 | 0.0022 0.0020 0.0198 | 1.51 | 7.393 | 5 |
| 13 | O 5 | 0.0200 −0.0000 0.0000 | 1.71 | 9.196 | 5 |
| 14 | O 5 | 0.0001 0.0200 0.0000 | 0.94 | 4.574 | 5 |
| 15 | O 5 | 0.0022 0.0020 0.0198 | 2.18 | 11.657 | 5 |
| 16 | O 6 | 0.0200 −0.0000 0.0000 | 1.60 | 8.015 | 5 |
| 17 | O 6 | 0.0001 0.0200 0.0000 | 2.01 | 10.074 | 5 |
| 18 | O 6 | 0.0022 0.0020 0.0198 | 1.99 | 9.941 | 5 |
| 19 | O 7 | 0.0200 −0.0000 0.0000 | 0.99 | 4.923 | 5 |
| 20 | O 7 | 0.0001 0.0200 0.0000 | 1.00 | 4.441 | 5 |
| 21 | O 7 | 0.0022 0.0020 0.0198 | 3.14 | 15.666 | 5 |
| 22 | O 8 | 0.0200 −0.0000 0.0000 | 2.53 | 12.651 | 5 |
| 23 | O 8 | 0.0001 0.0200 0.0000 | 1.34 | 6.815 | 5 |
| 24 | O 8 | 0.0022 0.0020 0.0198 | 1.49 | 8.014 | 5 |
| 25 | O 9 | 0.0200 −0.0000 0.0000 | 1.87 | 9.342 | 5 |
| 26 | O 9 | 0.0001 0.0200 0.0000 | 1.25 | 6.240 | 5 |
| 27 | O 9 | 0.0022 0.0020 0.0198 | 1.31 | 6.572 | 5 |
| 28 | O 10 | 0.0200 −0.0000 0.0000 | 1.50 | 7.494 | 5 |
| 29 | O 10 | 0.0001 0.0200 0.0000 | 1.82 | 9.118 | 5 |
| 30 | O 10 | 0.0022 0.0020 0.0198 | 1.79 | 8.958 | 5 |
| 31 | O 11 | 0.0200 −0.0000 0.0000 | 1.87 | 9.380 | 5 |
| 32 | O 11 | 0.0001 0.0200 0.0000 | 1.26 | 6.288 | 5 |
| 33 | O 11 | 0.0022 0.0020 0.0198 | 1.28 | 6.516 | 5 |
| 34 | O 12 | 0.0200 −0.0000 0.0000 | 1.83 | 9.130 | 5 |
| 35 | O 12 | 0.0001 0.0200 0.0000 | 1.56 | 7.787 | 5 |
| 36 | O 12 | 0.0022 0.0020 0.0198 | 1.81 | 9.159 | 5 |
| 37 | O 13 | 0.0200 −0.0000 0.0000 | 1.60 | 8.193 | 5 |
| 38 | O 13 | 0.0001 0.0200 0.0000 | 2.04 | 9.492 | 5 |
| 39 | O 13 | 0.0022 0.0020 0.0198 | 1.38 | 7.240 | 5 |
| 40 | O 14 | 0.0200 −0.0000 0.0000 | 2.11 | 10.550 | 5 |
| 41 | O 14 | 0.0001 0.0200 0.0000 | 1.33 | 6.639 | 5 |
| 42 | O 14 | 0.0022 0.0020 0.0198 | 1.83 | 9.387 | 5 |
| 43 | O 15 | 0.0200 −0.0000 0.0000 | 1.54 | 8.467 | 5 |
| 44 | O 15 | 0.0001 0.0200 0.0000 | 1.73 | 8.738 | 5 |
| 45 | O 15 | 0.0022 0.0020 0.0198 | 1.86 | 9.014 | 5 |
| 46 | O 16 | 0.0200 −0.0000 0.0000 | 1.82 | 9.090 | 5 |
| 47 | O 16 | 0.0001 0.0200 0.0000 | 1.54 | 7.718 | 5 |
| 48 | O 16 | 0.0022 0.0020 0.0198 | 1.84 | 9.227 | 5 |
| 49 | O 17 | 0.0200 −0.0000 0.0000 | 1.82 | 9.090 | 5 |
| 50 | O 17 | 0.0001 0.0200 0.0000 | 1.55 | 7.721 | 5 |
| 51 | O 17 | 0.0022 0.0020 0.0198 | 2.00 | 10.052 | 5 |
| 52 | O 18 | 0.0200 −0.0000 0.0000 | 1.07 | 5.277 | 5 |
| 53 | O 18 | 0.0001 0.0200 0.0000 | 0.77 | 4.438 | 5 |
| 54 | O 18 | 0.0022 0.0020 0.0198 | 2.97 | 15.045 | 5 |
| 55 | O 19 | 0.0200 −0.0000 0.0000 | 1.75 | 8.700 | 5 |
| 56 | O 19 | 0.0001 0.0200 0.0000 | 1.57 | 8.671 | 5 |
| 57 | O 19 | 0.0022 0.0020 0.0198 | 1.35 | 7.264 | 5 |
| 58 | O 20 | 0.0200 −0.0000 0.0000 | 2.05 | 10.986 | 5 |
| 59 | O 20 | 0.0001 0.0200 0.0000 | 1.56 | 7.964 | 5 |
| 60 | O 20 | 0.0022 0.0020 0.0198 | 1.21 | 6.512 | 5 |
| 61 | O 21 | 0.0200 −0.0000 0.0000 | 2.61 | 13.029 | 5 |
| 62 | O 21 | 0.0001 0.0200 0.0000 | 1.41 | 6.909 | 5 |
| 63 | O 21 | 0.0022 0.0020 0.0198 | 1.74 | 8.183 | 5 |
| 64 | O 22 | 0.0200 −0.0000 0.0000 | 1.53 | 7.642 | 5 |
| 65 | O 22 | 0.0001 0.0200 0.0000 | 1.43 | 7.683 | 5 |
| 66 | O 22 | 0.0022 0.0020 0.0198 | 1.75 | 8.367 | 5 |
| 67 | O 23 | 0.0200 −0.0000 0.0000 | 1.15 | 5.782 | 5 |
| 68 | O 23 | 0.0001 0.0200 0.0000 | 1.99 | 9.892 | 5 |
| 69 | O 23 | 0.0022 0.0020 0.0198 | 1.16 | 5.709 | 5 |
| 70 | O 24 | 0.0200 −0.0000 0.0000 | 1.59 | 7.702 | 5 |
| 71 | O 24 | 0.0001 0.0200 0.0000 | 2.82 | 14.057 | 5 |
| 72 | O 24 | 0.0022 0.0020 0.0198 | 2.19 | 10.260 | 5 |
| 73 | O 25 | 0.0200 −0.0000 0.0000 | 1.00 | 4.974 | 5 |
| 74 | O 25 | 0.0001 0.0200 0.0000 | 2.16 | 11.364 | 5 |
| 75 | O 25 | 0.0022 0.0020 0.0198 | 2.22 | 11.621 | 5 |
| 76 | O 26 | 0.0200 −0.0000 0.0000 | 1.54 | 7.637 | 5 |
| 77 | O 26 | 0.0001 0.0200 0.0000 | 1.56 | 7.204 | 5 |
| 78 | O 26 | 0.0022 0.0020 0.0198 | 1.56 | 8.089 | 5 |
| 79 | O 27 | 0.0200 −0.0000 0.0000 | 1.60 | 7.955 | 5 |
| 80 | O 27 | 0.0001 0.0200 0.0000 | 1.78 | 8.842 | 5 |
| 81 | O 27 | 0.0022 0.0020 0.0198 | 2.03 | 10.244 | 5 |
| 82 | O 28 | 0.0200 −0.0000 0.0000 | 1.83 | 9.203 | 5 |
| 83 | O 28 | 0.0001 0.0200 0.0000 | 1.54 | 7.716 | 5 |
| 84 | O 28 | 0.0022 0.0020 0.0198 | 1.99 | 9.952 | 5 |
| 85 | O 29 | 0.0200 −0.0000 0.0000 | 1.60 | 8.012 | 5 |
| 86 | O 29 | 0.0001 0.0200 0.0000 | 2.04 | 10.179 | 5 |
| 87 | O 29 | 0.0022 0.0020 0.0198 | 1.97 | 9.947 | 5 |
| 88 | O 30 | 0.0200 −0.0000 0.0000 | 1.15 | 5.744 | 5 |
| 89 | O 30 | 0.0001 0.0200 0.0000 | 1.94 | 9.758 | 5 |
| 90 | O 30 | 0.0022 0.0020 0.0198 | 1.08 | 5.581 | 5 |
| 91 | O 31 | 0.0200 −0.0000 0.0000 | 1.58 | 7.904 | 5 |
| 92 | O 31 | 0.0001 0.0200 0.0000 | 1.77 | 8.866 | 5 |
| 93 | O 31 | 0.0022 0.0020 0.0198 | 2.03 | 10.226 | 5 |
| 94 | O 32 | 0.0200 −0.0000 0.0000 | 1.48 | 7.488 | 5 |
| 95 | O 32 | 0.0001 0.0200 0.0000 | 1.82 | 9.090 | 5 |
| 96 | O 32 | 0.0022 0.0020 0.0198 | 1.77 | 8.951 | 5 |
| 97 | O 33 | 0.0200 −0.0000 0.0000 | 2.12 | 10.596 | 5 |
| 98 | O 33 | 0.0001 0.0200 0.0000 | 1.35 | 6.681 | 5 |
| 99 | O 33 | 0.0022 0.0020 0.0198 | 1.88 | 9.337 | 5 |
| 100 | O 34 | 0.0200 −0.0000 0.0000 | 1.71 | 8.621 | 5 |
| 101 | O 34 | 0.0001 0.0200 0.0000 | 1.78 | 8.093 | 5 |
| 102 | O 34 | 0.0022 0.0020 0.0198 | 1.58 | 7.472 | 5 |
| 103 | O 35 | 0.0200 −0.0000 0.0000 | 1.47 | 7.631 | 5 |
| 104 | O 35 | 0.0001 0.0200 0.0000 | 2.81 | 14.012 | 5 |
| 105 | O 35 | 0.0022 0.0020 0.0198 | 1.87 | 10.214 | 5 |
| 106 | O 36 | 0.0200 −0.0000 0.0000 | 0.97 | 4.985 | 5 |
| 107 | O 36 | 0.0001 0.0200 0.0000 | 2.24 | 10.381 | 5 |
| 108 | O 36 | 0.0022 0.0020 0.0198 | 2.31 | 10.994 | 5 |
| 109 | Zn 37 | 0.0200 −0.0000 0.0000 | 2.81 | 13.789 | 5 |
| 110 | Zn 37 | 0.0001 0.0200 0.0000 | 1.30 | 6.230 | 5 |
| 111 | Zn 37 | 0.0022 0.0020 0.0198 | 2.50 | 12.637 | 5 |
| 112 | Zn 38 | 0.0200 −0.0000 0.0000 | 0.89 | 4.343 | 5 |
| 113 | Zn 38 | 0.0001 0.0200 0.0000 | 2.02 | 10.184 | 5 |
| 114 | Zn 38 | 0.0022 0.0020 0.0198 | 2.34 | 11.746 | 5 |
| 115 | Zn 39 | 0.0200 −0.0000 0.0000 | 2.87 | 14.258 | 5 |
| 116 | Zn 39 | 0.0001 0.0200 0.0000 | 1.35 | 7.023 | 5 |
| 117 | Zn 39 | 0.0022 0.0020 0.0198 | 2.76 | 13.400 | 5 |
| 118 | Zn 40 | 0.0200 −0.0000 0.0000 | 2.21 | 11.186 | 5 |
| 119 | Zn 40 | 0.0001 0.0200 0.0000 | 2.50 | 12.141 | 5 |
| 120 | Zn 40 | 0.0022 0.0020 0.0198 | 2.94 | 14.214 | 5 |
| 121 | Zn 41 | 0.0200 −0.0000 0.0000 | 0.81 | 3.391 | 5 |
| 122 | Zn 41 | 0.0001 0.0200 0.0000 | 2.16 | 11.000 | 5 |
| 123 | Zn 41 | 0.0022 0.0020 0.0198 | 2.57 | 13.009 | 5 |
| 124 | Zn 42 | 0.0200 −0.0000 0.0000 | 2.27 | 11.612 | 5 |
| 125 | Zn 42 | 0.0001 0.0200 0.0000 | 2.38 | 11.885 | 5 |
| 126 | Zn 42 | 0.0022 0.0020 0.0198 | 1.30 | 6.512 | 5 |
| 127 | Zn 43 | 0.0200 −0.0000 0.0000 | 2.23 | 10.758 | 5 |
| 128 | Zn 43 | 0.0001 0.0200 0.0000 | 2.34 | 11.970 | 5 |
| 129 | Zn 43 | 0.0022 0.0020 0.0198 | 2.64 | 13.169 | 5 |
| 130 | Zn 44 | 0.0200 −0.0000 0.0000 | 2.21 | 10.851 | 5 |
| 131 | Zn 44 | 0.0001 0.0200 0.0000 | 2.81 | 13.130 | 5 |
| 132 | Zn 44 | 0.0022 0.0020 0.0198 | 1.42 | 6.834 | 5 |
| 133 | Ce 45 | 0.0200 −0.0000 0.0000 | 3.19 | 15.897 | 5 |
| 134 | Ce 45 | 0.0001 0.0200 0.0000 | 2.51 | 12.536 | 5 |
| 135 | Ce 45 | 0.0022 0.0020 0.0198 | 2.87 | 14.414 | 5 |
| 136 | Ce 46 | 0.0200 −0.0000 0.0000 | 3.03 | 15.130 | 5 |
| 137 | Ce 46 | 0.0001 0.0200 0.0000 | 2.91 | 14.535 | 5 |
| 138 | Ce 46 | 0.0022 0.0020 0.0198 | 3.29 | 16.496 | 5 |
| 139 | Ce 47 | 0.0200 −0.0000 0.0000 | 3.31 | 16.660 | 5 |
| 140 | Ce 47 | 0.0001 0.0200 0.0000 | 2.91 | 14.890 | 5 |
| 141 | Ce 47 | 0.0022 0.0020 0.0198 | 3.09 | 15.739 | 5 |
| 142 | Ce 48 | 0.0200 −0.0000 0.0000 | 3.14 | 15.704 | 5 |
| 143 | Ce 48 | 0.0001 0.0200 0.0000 | 2.86 | 14.503 | 5 |
| 144 | Ce 48 | 0.0022 0.0020 0.0198 | 3.54 | 17.894 | 5 |
| 145 | Ce 49 | 0.0200 −0.0000 0.0000 | 3.00 | 15.247 | 5 |
| 146 | Ce 49 | 0.0001 0.0200 0.0000 | 3.17 | 16.083 | 5 |
| 147 | Ce 49 | 0.0022 0.0020 0.0198 | 3.05 | 15.186 | 5 |
| 148 | Ce 50 | 0.0200 −0.0000 0.0000 | 3.21 | 15.970 | 5 |
| 149 | Ce 50 | 0.0001 0.0200 0.0000 | 2.91 | 14.207 | 5 |
| 150 | Ce 50 | 0.0022 0.0020 0.0198 | 3.56 | 17.620 | 5 |
| 151 | Ce 51 | 0.0200 −0.0000 0.0000 | 3.44 | 17.202 | 5 |
| 152 | Ce 51 | 0.0001 0.0200 0.0000 | 2.85 | 14.236 | 5 |
| 153 | Ce 51 | 0.0022 0.0020 0.0198 | 3.51 | 17.571 | 5 |
| 154 | Ce 52 | 0.0200 −0.0000 0.0000 | 3.13 | 15.647 | 5 |
| 155 | Ce 52 | 0.0001 0.0200 0.0000 | 2.96 | 14.805 | 5 |
| 156 | Ce 52 | 0.0022 0.0020 0.0198 | 2.91 | 14.649 | 5 |
| 157 | Ce 53 | 0.0200 −0.0000 0.0000 | 3.01 | 14.875 | 5 |
| 158 | Ce 53 | 0.0001 0.0200 0.0000 | 3.25 | 16.176 | 5 |
| 159 | Ce 53 | 0.0022 0.0020 0.0198 | 3.02 | 15.161 | 5 |
| 160 | Ce 54 | 0.0200 −0.0000 0.0000 | 2.99 | 15.076 | 5 |
| 161 | Ce 54 | 0.0001 0.0200 0.0000 | 2.67 | 13.302 | 5 |
| 162 | Ce 54 | 0.0022 0.0020 0.0198 | 3.01 | 15.037 | 5 |
| 163 | Ce 55 | 0.0200 −0.0000 0.0000 | 3.34 | 16.552 | 5 |
| 164 | Ce 55 | 0.0001 0.0200 0.0000 | 2.99 | 14.626 | 5 |
| 165 | Ce 55 | 0.0022 0.0020 0.0198 | 3.17 | 15.572 | 5 |
| 166 | Ce 56 | 0.0200 −0.0000 0.0000 | 3.03 | 14.920 | 5 |
| 167 | Ce 56 | 0.0001 0.0200 0.0000 | 2.64 | 13.249 | 5 |
| 168 | Ce 56 | 0.0022 0.0020 0.0198 | 3.02 | 15.126 | 5 |
| 169 | Tl 57 | 0.0200 −0.0000 0.0000 | 0.54 | 2.549 | 5 |
| 170 | Tl 57 | 0.0001 0.0200 0.0000 | 0.54 | 2.470 | 5 |
| 171 | Tl 57 | 0.0022 0.0020 0.0198 | 0.87 | 4.572 | 5 |
| 172 | Tl 58 | 0.0200 −0.0000 0.0000 | 0.79 | 3.809 | 5 |
| 173 | Tl 58 | 0.0001 0.0200 0.0000 | 0.88 | 4.676 | 5 |
| 174 | Tl 58 | 0.0022 0.0020 0.0198 | 0.77 | 3.589 | 5 |
| 175 | Tl 59 | 0.0200 −0.0000 0.0000 | 0.50 | 2.597 | 5 |
| 176 | Tl 59 | 0.0001 0.0200 0.0000 | 0.49 | 2.507 | 5 |
| 177 | Tl 59 | 0.0022 0.0020 0.0198 | 0.86 | 4.387 | 5 |
| 178 | Tl 60 | 0.0200 −0.0000 0.0000 | 0.78 | 3.936 | 5 |
| 179 | Tl 60 | 0.0001 0.0200 0.0000 | 0.85 | 3.914 | 5 |
| 180 | Tl 60 | 0.0022 0.0020 0.0198 | 0.67 | 3.261 | 5 |
| 181 | Tl 61 | 0.0200 −0.0000 0.0000 | 1.24 | 6.020 | 5 |
| 182 | Tl 61 | 0.0001 0.0200 0.0000 | 0.78 | 3.862 | 5 |
| 183 | Tl 61 | 0.0022 0.0020 0.0198 | 1.22 | 5.615 | 5 |
| 184 | Tl 62 | 0.0200 −0.0000 0.0000 | 1.19 | 6.255 | 5 |
| 185 | Tl 62 | 0.0001 0.0200 0.0000 | 0.77 | 3.877 | 5 |
| 186 | Tl 62 | 0.0022 0.0020 0.0198 | 1.14 | 5.888 | 5 |
| 187 | Tl 63 | 0.0200 −0.0000 0.0000 | 0.76 | 3.886 | 5 |
| 188 | Tl 63 | 0.0001 0.0200 0.0000 | 0.96 | 4.571 | 5 |
| 189 | Tl 63 | 0.0022 0.0020 0.0198 | 0.65 | 3.444 | 5 |
| 190 | Tl 64 | 0.0200 −0.0000 0.0000 | 0.76 | 3.806 | 5 |
| 191 | Tl 64 | 0.0001 0.0200 0.0000 | 0.71 | 3.844 | 5 |
| 192 | Tl 64 | 0.0022 0.0020 0.0198 | 0.63 | 3.405 | 5 |
| 193 | O 1 | −0.0200 0.0000 −0.0000 | 1.70 | 9.181 | 5 |
| 194 | O 1 | −0.0001 −0.0200 −0.0000 | 0.96 | 4.545 | 5 |
| 195 | O 1 | −0.0022 −0.0020 −0.0198 | 2.20 | 11.680 | 5 |
| 196 | O 2 | −0.0200 0.0000 −0.0000 | 1.55 | 8.427 | 5 |
| 197 | O 2 | −0.0001 −0.0200 −0.0000 | 1.72 | 8.787 | 5 |
| 198 | O 2 | −0.0022 −0.0020 −0.0198 | 1.92 | 9.115 | 5 |
| 199 | O 3 | −0.0200 0.0000 −0.0000 | 2.05 | 11.023 | 5 |
| 200 | O 3 | −0.0001 −0.0200 −0.0000 | 1.55 | 7.958 | 5 |
| 201 | O 3 | −0.0022 −0.0020 −0.0198 | 1.22 | 6.434 | 5 |
| 202 | O 4 | −0.0200 0.0000 −0.0000 | 1.58 | 8.220 | 5 |
| 203 | O 4 | −0.0001 −0.0200 −0.0000 | 2.03 | 9.505 | 5 |
| 204 | O 4 | −0.0022 −0.0020 −0.0198 | 1.41 | 7.211 | 5 |
| 205 | O 5 | −0.0200 0.0000 −0.0000 | 1.85 | 8.616 | 5 |
| 206 | O 5 | −0.0001 −0.0200 −0.0000 | 0.89 | 4.622 | 5 |
| 207 | O 5 | −0.0022 −0.0020 −0.0198 | 2.30 | 10.763 | 5 |
| 208 | O 6 | −0.0200 0.0000 −0.0000 | 1.60 | 7.999 | 5 |
| 209 | O 6 | −0.0001 −0.0200 −0.0000 | 2.02 | 10.190 | 5 |
| 210 | O 6 | −0.0022 −0.0020 −0.0198 | 1.98 | 9.961 | 5 |
| 211 | O 7 | −0.0200 0.0000 −0.0000 | 1.04 | 5.262 | 5 |
| 212 | O 7 | −0.0001 −0.0200 −0.0000 | 0.77 | 4.410 | 5 |
| 213 | O 7 | −0.0022 −0.0020 −0.0198 | 3.00 | 15.109 | 5 |
| 214 | O 8 | −0.0200 0.0000 −0.0000 | 2.58 | 12.971 | 5 |
| 215 | O 8 | −0.0001 −0.0200 −0.0000 | 1.39 | 6.857 | 5 |
| 216 | O 8 | −0.0022 −0.0020 −0.0198 | 1.74 | 8.164 | 5 |
| 217 | O 9 | −0.0200 0.0000 −0.0000 | 1.87 | 9.406 | 5 |
| 218 | O 9 | −0.0001 −0.0200 −0.0000 | 1.24 | 6.251 | 5 |
| 219 | O 9 | −0.0022 −0.0020 −0.0198 | 1.29 | 6.483 | 5 |
| 220 | O 10 | −0.0200 0.0000 −0.0000 | 1.49 | 7.468 | 5 |
| 221 | O 10 | −0.0001 −0.0200 −0.0000 | 1.81 | 9.086 | 5 |
| 222 | O 10 | −0.0022 −0.0020 −0.0198 | 1.78 | 8.973 | 5 |
| 223 | O 11 | −0.0200 0.0000 −0.0000 | 1.87 | 9.358 | 5 |
| 224 | O 11 | −0.0001 −0.0200 −0.0000 | 1.25 | 6.247 | 5 |
| 225 | O 11 | −0.0022 −0.0020 −0.0198 | 1.33 | 6.556 | 5 |
| 226 | O 12 | −0.0200 0.0000 −0.0000 | 1.82 | 9.106 | 5 |
| 227 | O 12 | −0.0001 −0.0200 −0.0000 | 1.54 | 7.702 | 5 |
| 228 | O 12 | −0.0022 −0.0020 −0.0198 | 1.84 | 9.115 | 5 |
| 229 | O 13 | −0.0200 0.0000 −0.0000 | 1.66 | 8.068 | 5 |
| 230 | O 13 | −0.0001 −0.0200 −0.0000 | 1.85 | 9.904 | 5 |
| 231 | O 13 | −0.0022 −0.0020 −0.0198 | 1.55 | 7.406 | 5 |
| 232 | O 14 | −0.0200 0.0000 −0.0000 | 2.11 | 10.582 | 5 |
| 233 | O 14 | −0.0001 −0.0200 −0.0000 | 1.34 | 6.712 | 5 |
| 234 | O 14 | −0.0022 −0.0020 −0.0198 | 1.91 | 9.348 | 5 |
| 235 | O 15 | −0.0200 0.0000 −0.0000 | 1.79 | 8.211 | 5 |
| 236 | O 15 | −0.0001 −0.0200 −0.0000 | 1.78 | 8.874 | 5 |
| 237 | O 15 | −0.0022 −0.0020 −0.0198 | 1.75 | 9.096 | 5 |
| 238 | O 16 | −0.0200 0.0000 −0.0000 | 1.82 | 9.148 | 5 |
| 239 | O 16 | −0.0001 −0.0200 −0.0000 | 1.54 | 7.742 | 5 |
| 240 | O 16 | −0.0022 −0.0020 −0.0198 | 1.83 | 9.176 | 5 |
| 241 | O 17 | −0.0200 0.0000 −0.0000 | 1.83 | 9.209 | 5 |
| 242 | O 17 | −0.0001 −0.0200 −0.0000 | 1.54 | 7.742 | 5 |
| 243 | O 17 | −0.0022 −0.0020 −0.0198 | 2.01 | 10.017 | 5 |
| 244 | O 18 | −0.0200 0.0000 −0.0000 | 0.97 | 4.958 | 5 |
| 245 | O 18 | −0.0001 −0.0200 −0.0000 | 0.99 | 4.428 | 5 |
| 246 | O 18 | −0.0022 −0.0020 −0.0198 | 3.15 | 15.623 | 5 |
| 247 | O 19 | −0.0200 0.0000 −0.0000 | 1.70 | 8.589 | 5 |
| 248 | O 19 | −0.0001 −0.0200 −0.0000 | 1.77 | 8.077 | 5 |
| 249 | O 19 | −0.0022 −0.0020 −0.0198 | 1.58 | 7.473 | 5 |
| 250 | O 20 | −0.0200 0.0000 −0.0000 | 2.21 | 10.329 | 5 |
| 251 | O 20 | −0.0001 −0.0200 −0.0000 | 1.64 | 8.097 | 5 |
| 252 | O 20 | −0.0022 −0.0020 −0.0198 | 1.42 | 6.623 | 5 |
| 253 | O 21 | −0.0200 0.0000 −0.0000 | 2.52 | 12.676 | 5 |
| 254 | O 21 | −0.0001 −0.0200 −0.0000 | 1.32 | 6.746 | 5 |
| 255 | O 21 | −0.0022 −0.0020 −0.0198 | 1.50 | 8.019 | 5 |
| 256 | O 22 | −0.0200 0.0000 −0.0000 | 1.54 | 7.707 | 5 |
| 257 | O 22 | −0.0001 −0.0200 −0.0000 | 1.55 | 7.259 | 5 |
| 258 | O 22 | −0.0022 −0.0020 −0.0198 | 1.57 | 8.175 | 5 |
| 259 | O 23 | −0.0200 0.0000 −0.0000 | 1.15 | 5.725 | 5 |
| 260 | O 23 | −0.0001 −0.0200 −0.0000 | 1.94 | 9.772 | 5 |
| 261 | O 23 | −0.0022 −0.0020 −0.0198 | 1.10 | 5.574 | 5 |
| 262 | O 24 | −0.0200 0.0000 −0.0000 | 1.46 | 7.586 | 5 |
| 263 | O 24 | −0.0001 −0.0200 −0.0000 | 2.79 | 14.002 | 5 |
| 264 | O 24 | −0.0022 −0.0020 −0.0198 | 1.91 | 10.262 | 5 |
| 265 | O 25 | −0.0200 0.0000 −0.0000 | 0.99 | 4.986 | 5 |
| 266 | O 25 | −0.0001 −0.0200 −0.0000 | 2.20 | 10.440 | 5 |
| 267 | O 25 | −0.0022 −0.0020 −0.0198 | 2.30 | 11.023 | 5 |
| 268 | O 26 | −0.0200 0.0000 −0.0000 | 1.53 | 7.702 | 5 |
| 269 | O 26 | −0.0001 −0.0200 −0.0000 | 1.41 | 7.656 | 5 |
| 270 | O 26 | −0.0022 −0.0020 −0.0198 | 1.72 | 8.340 | 5 |
| 271 | O 27 | −0.0200 0.0000 −0.0000 | 1.58 | 7.963 | 5 |
| 272 | O 27 | −0.0001 −0.0200 −0.0000 | 1.75 | 8.814 | 5 |
| 273 | O 27 | −0.0022 −0.0020 −0.0198 | 2.07 | 10.256 | 5 |
| 274 | O 28 | −0.0200 0.0000 −0.0000 | 1.82 | 9.103 | 5 |
| 275 | O 28 | −0.0001 −0.0200 −0.0000 | 1.54 | 7.720 | 5 |
| 276 | O 28 | −0.0022 −0.0020 −0.0198 | 1.98 | 10.007 | 5 |
| 277 | O 29 | −0.0200 0.0000 −0.0000 | 1.60 | 8.021 | 5 |
| 278 | O 29 | −0.0001 −0.0200 −0.0000 | 2.00 | 10.076 | 5 |
| 279 | O 29 | −0.0022 −0.0020 −0.0198 | 2.01 | 10.005 | 5 |
| 280 | O 30 | −0.0200 0.0000 −0.0000 | 1.15 | 5.770 | 5 |
| 281 | O 30 | −0.0001 −0.0200 −0.0000 | 1.98 | 9.857 | 5 |
| 282 | O 30 | −0.0022 −0.0020 −0.0198 | 1.16 | 5.714 | 5 |
| 283 | O 31 | −0.0200 0.0000 −0.0000 | 1.59 | 7.980 | 5 |
| 284 | O 31 | −0.0001 −0.0200 −0.0000 | 1.77 | 8.827 | 5 |
| 285 | O 31 | −0.0022 −0.0020 −0.0198 | 2.04 | 10.129 | 5 |
| 286 | O 32 | −0.0200 0.0000 −0.0000 | 1.49 | 7.423 | 5 |
| 287 | O 32 | −0.0001 −0.0200 −0.0000 | 1.82 | 9.125 | 5 |
| 288 | O 32 | −0.0022 −0.0020 −0.0198 | 1.80 | 8.924 | 5 |
| 289 | O 33 | −0.0200 0.0000 −0.0000 | 2.11 | 10.530 | 5 |
| 290 | O 33 | −0.0001 −0.0200 −0.0000 | 1.31 | 6.642 | 5 |
| 291 | O 33 | −0.0022 −0.0020 −0.0198 | 1.84 | 9.319 | 5 |
| 292 | O 34 | −0.0200 0.0000 −0.0000 | 1.74 | 8.665 | 5 |
| 293 | O 34 | −0.0001 −0.0200 −0.0000 | 1.57 | 8.651 | 5 |
| 294 | O 34 | −0.0022 −0.0020 −0.0198 | 1.36 | 7.245 | 5 |
| 295 | O 35 | −0.0200 0.0000 −0.0000 | 1.59 | 7.659 | 5 |
| 296 | O 35 | −0.0001 −0.0200 −0.0000 | 2.80 | 14.069 | 5 |
| 297 | O 35 | −0.0022 −0.0020 −0.0198 | 2.22 | 10.258 | 5 |
| 298 | O 36 | −0.0200 0.0000 −0.0000 | 1.02 | 4.988 | 5 |
| 299 | O 36 | −0.0001 −0.0200 −0.0000 | 2.12 | 11.359 | 5 |
| 300 | O 36 | −0.0022 −0.0020 −0.0198 | 2.23 | 11.675 | 5 |
| 301 | Zn 37 | −0.0200 0.0000 −0.0000 | 2.86 | 14.486 | 5 |
| 302 | Zn 37 | −0.0001 −0.0200 −0.0000 | 1.22 | 6.397 | 5 |
| 303 | Zn 37 | −0.0022 −0.0020 −0.0198 | 2.60 | 12.804 | 5 |
| 304 | Zn 38 | −0.0200 0.0000 −0.0000 | 0.86 | 3.974 | 5 |
| 305 | Zn 38 | −0.0001 −0.0200 −0.0000 | 2.24 | 11.505 | 5 |
| 306 | Zn 38 | −0.0022 −0.0020 −0.0198 | 2.56 | 12.804 | 5 |
| 307 | Zn 39 | −0.0200 0.0000 −0.0000 | 2.88 | 14.098 | 5 |
| 308 | Zn 39 | −0.0001 −0.0200 −0.0000 | 1.21 | 5.839 | 5 |
| 309 | Zn 39 | −0.0022 −0.0020 −0.0198 | 2.56 | 12.650 | 5 |
| 310 | Zn 40 | −0.0200 0.0000 −0.0000 | 2.37 | 11.332 | 5 |
| 311 | Zn 40 | −0.0001 −0.0200 −0.0000 | 2.31 | 11.811 | 5 |
| 312 | Zn 40 | −0.0022 −0.0020 −0.0198 | 2.44 | 12.363 | 5 |
| 313 | Zn 41 | −0.0200 0.0000 −0.0000 | 0.72 | 4.451 | 5 |
| 314 | Zn 41 | −0.0001 −0.0200 −0.0000 | 2.47 | 11.518 | 5 |
| 315 | Zn 41 | −0.0022 −0.0020 −0.0198 | 2.35 | 11.743 | 5 |
| 316 | Zn 42 | −0.0200 0.0000 −0.0000 | 2.39 | 11.110 | 5 |
| 317 | Zn 42 | −0.0001 −0.0200 −0.0000 | 2.86 | 14.187 | 5 |
| 318 | Zn 42 | −0.0022 −0.0020 −0.0198 | 1.36 | 6.267 | 5 |
| 319 | Zn 43 | −0.0200 0.0000 −0.0000 | 2.25 | 11.557 | 5 |
| 320 | Zn 43 | −0.0001 −0.0200 −0.0000 | 2.44 | 11.878 | 5 |
| 321 | Zn 43 | −0.0022 −0.0020 −0.0198 | 2.93 | 13.772 | 5 |
| 322 | Zn 44 | −0.0200 0.0000 −0.0000 | 2.15 | 11.295 | 5 |
| 323 | Zn 44 | −0.0001 −0.0200 −0.0000 | 2.57 | 13.192 | 5 |
| 324 | Zn 44 | −0.0022 −0.0020 −0.0198 | 1.29 | 5.995 | 5 |
| 325 | Ce 45 | −0.0200 0.0000 −0.0000 | 3.16 | 15.901 | 5 |
| 326 | Ce 45 | −0.0001 −0.0200 −0.0000 | 2.51 | 12.549 | 5 |
| 327 | Ce 45 | −0.0022 −0.0020 −0.0198 | 2.88 | 14.330 | 5 |
| 328 | Ce 46 | −0.0200 0.0000 −0.0000 | 3.00 | 15.100 | 5 |
| 329 | Ce 46 | −0.0001 −0.0200 −0.0000 | 2.90 | 14.534 | 5 |
| 330 | Ce 46 | −0.0022 −0.0020 −0.0198 | 3.29 | 16.528 | 5 |
| 331 | Ce 47 | −0.0200 0.0000 −0.0000 | 3.32 | 16.624 | 5 |
| 332 | Ce 47 | −0.0001 −0.0200 −0.0000 | 2.99 | 14.631 | 5 |
| 333 | Ce 47 | −0.0022 −0.0020 −0.0198 | 3.17 | 15.591 | 5 |
| 334 | Ce 48 | −0.0200 0.0000 −0.0000 | 3.19 | 15.965 | 5 |
| 335 | Ce 48 | −0.0001 −0.0200 −0.0000 | 2.88 | 14.254 | 5 |
| 336 | Ce 48 | −0.0022 −0.0020 −0.0198 | 3.57 | 17.816 | 5 |
| 337 | Ce 49 | −0.0200 0.0000 −0.0000 | 3.00 | 14.870 | 5 |
| 338 | Ce 49 | −0.0001 −0.0200 −0.0000 | 3.27 | 16.150 | 5 |
| 339 | Ce 49 | −0.0022 −0.0020 −0.0198 | 3.01 | 15.182 | 5 |
| 340 | Ce 50 | −0.0200 0.0000 −0.0000 | 3.12 | 15.735 | 5 |
| 341 | Ce 50 | −0.0001 −0.0200 −0.0000 | 2.82 | 14.495 | 5 |
| 342 | Ce 50 | −0.0022 −0.0020 −0.0198 | 3.54 | 17.958 | 5 |
| 343 | Ce 51 | −0.0200 0.0000 −0.0000 | 3.43 | 17.184 | 5 |
| 344 | Ce 51 | −0.0001 −0.0200 −0.0000 | 2.84 | 14.281 | 5 |
| 345 | Ce 51 | −0.0022 −0.0020 −0.0198 | 3.51 | 17.503 | 5 |
| 346 | Ce 52 | −0.0200 0.0000 −0.0000 | 3.12 | 15.655 | 5 |
| 347 | Ce 52 | −0.0001 −0.0200 −0.0000 | 2.95 | 14.771 | 5 |
| 348 | Ce 52 | −0.0022 −0.0020 −0.0198 | 2.91 | 14.555 | 5 |
| 349 | Ce 53 | −0.0200 0.0000 −0.0000 | 2.99 | 15.273 | 5 |
| 350 | Ce 53 | −0.0001 −0.0200 −0.0000 | 3.19 | 16.107 | 5 |
| 351 | Ce 53 | −0.0022 −0.0020 −0.0198 | 3.04 | 15.134 | 5 |
| 352 | Ce 54 | −0.0200 0.0000 −0.0000 | 3.01 | 14.968 | 5 |
| 353 | Ce 54 | −0.0001 −0.0200 −0.0000 | 2.63 | 13.241 | 5 |
| 354 | Ce 54 | −0.0022 −0.0020 −0.0198 | 3.02 | 15.240 | 5 |
| 355 | Ce 55 | −0.0200 0.0000 −0.0000 | 3.29 | 16.598 | 5 |
| 356 | Ce 55 | −0.0001 −0.0200 −0.0000 | 2.91 | 14.867 | 5 |
| 357 | Ce 55 | −0.0022 −0.0020 −0.0198 | 3.09 | 15.764 | 5 |
| 358 | Ce 56 | −0.0200 0.0000 −0.0000 | 2.98 | 15.086 | 5 |
| 359 | Ce 56 | −0.0001 −0.0200 −0.0000 | 2.67 | 13.364 | 5 |
| 360 | Ce 56 | −0.0022 −0.0020 −0.0198 | 3.01 | 15.107 | 5 |
| 361 | Tl 57 | −0.0200 0.0000 −0.0000 | 0.48 | 2.588 | 5 |
| 362 | Tl 57 | −0.0001 −0.0200 −0.0000 | 0.46 | 2.513 | 5 |
| 363 | Tl 57 | −0.0022 −0.0020 −0.0198 | 0.92 | 4.428 | 5 |
| 364 | Tl 58 | −0.0200 0.0000 −0.0000 | 0.74 | 3.891 | 5 |
| 365 | Tl 58 | −0.0001 −0.0200 −0.0000 | 0.96 | 4.592 | 5 |
| 366 | Tl 58 | −0.0022 −0.0020 −0.0198 | 0.63 | 3.445 | 5 |
| 367 | Tl 59 | −0.0200 0.0000 −0.0000 | 0.53 | 2.551 | 5 |
| 368 | Tl 59 | −0.0001 −0.0200 −0.0000 | 0.51 | 2.503 | 5 |
| 369 | Tl 59 | −0.0022 −0.0020 −0.0198 | 0.93 | 4.620 | 5 |
| 370 | Tl 60 | −0.0200 0.0000 −0.0000 | 0.76 | 3.778 | 5 |
| 371 | Tl 60 | −0.0001 −0.0200 −0.0000 | 0.69 | 3.841 | 5 |
| 372 | Tl 60 | −0.0022 −0.0020 −0.0198 | 0.63 | 3.343 | 5 |
| 373 | Tl 61 | −0.0200 0.0000 −0.0000 | 1.20 | 6.205 | 5 |
| 374 | Tl 61 | −0.0001 −0.0200 −0.0000 | 0.77 | 3.873 | 5 |
| 375 | Tl 61 | −0.0022 −0.0020 −0.0198 | 1.07 | 5.834 | 5 |
| 376 | Tl 62 | −0.0200 0.0000 −0.0000 | 1.25 | 5.984 | 5 |
| 377 | Tl 62 | −0.0001 −0.0200 −0.0000 | 0.78 | 3.878 | 5 |
| 378 | Tl 62 | −0.0022 −0.0020 −0.0198 | 1.15 | 5.596 | 5 |
| 379 | Tl 63 | −0.0200 0.0000 −0.0000 | 0.78 | 3.812 | 5 |
| 380 | Tl 63 | −0.0001 −0.0200 −0.0000 | 0.88 | 4.689 | 5 |
| 381 | Tl 63 | −0.0022 −0.0020 −0.0198 | 0.75 | 3.588 | 5 |
| 382 | Tl 64 | −0.0200 0.0000 −0.0000 | 0.78 | 3.927 | 5 |
| 383 | Tl 64 | −0.0001 −0.0200 −0.0000 | 0.83 | 3.909 | 5 |
| 384 | Tl 64 | −0.0022 −0.0020 −0.0198 | 0.68 | 3.210 | 5 |

## The run that the report quotes

```
       N       E                     dE             d eps       ncg     rms          rms(c)
DAV:   1    -0.122805165842E+04   -0.12281E+04   -0.38514E-05  2576   0.124E-02    0.547E-03
DAV:   2    -0.122805165860E+04   -0.18295E-06   -0.30920E-06  2688   0.117E-02    0.537E-03
DAV:   3    -0.122805165875E+04   -0.15106E-06   -0.20422E-06  2576   0.597E-03    0.855E-03
DAV:   4    -0.122805165878E+04   -0.33600E-07   -0.11096E-06  2096   0.799E-03    0.896E-03
DAV:   5    -0.122805165878E+04    0.54570E-08   -0.10205E-06  1760   0.552E-03
   1 F= -.12280517E+04 E0= -.12280517E+04  d E =-.357203E-61
```

```
  FREE ENERGIE OF THE ION-ELECTRON SYSTEM (eV)
  ---------------------------------------------------
  free  energy   TOTEN  =     -1228.05165878 eV

  energy  without entropy=    -1228.05165878  energy(sigma->0) =    -1228.05165878
 POSITION                                       TOTAL-FORCE (eV/Angst)
 -----------------------------------------------------------------------------------
      5.64065      8.24961     14.43801        -0.000447      0.001670      0.008698
      4.05708      3.86312     11.60778         0.000874     -0.000241      0.011320
      3.94122      7.71350      3.63723        -0.009967     -0.005940     -0.049062
      2.97744      2.55938      3.31994        -0.048341      0.036718     -0.072829
      6.35915      7.13133      1.14803        -0.003306      0.002704      0.004091
      4.10475      7.68081      6.39394        -0.003442     -0.006978     -0.039643
      1.93102      7.51966      1.04160         0.008148      0.002221      0.005194
      3.82775      7.63472     11.74177         0.001200     -0.000725      0.007416
      2.13490      1.78071      6.29287        -0.010258     -0.001901     -0.037262
      2.16687      5.75555      6.53783        -0.006170      0.000371     -0.010836
      2.15856      5.77064      9.27174        -0.000725     -0.000090      0.006756
      4.09862      7.72049      9.08179        -0.000930     -0.001879      0.010120
      8.99973      4.98249     12.25999        -0.000325     -0.001454      0.012394
      4.04649      3.76241      8.97405        -0.000779      0.002291      0.011157
      7.91964      3.67981      3.97332         0.007189     -0.002354     -0.019167
      7.90247      7.66314      6.50406         0.002242     -0.006187     -0.011855
      5.97524      5.72431      9.15256         0.000555      0.000251      0.007701
      2.38310      7.86840     14.52934        -0.003464      0.000627      0.008342
      6.00320      5.92105     11.84483         0.001240     -0.001209      0.009718
      8.06017      7.66924     11.94754         0.000640      0.000057      0.009421
      0.48764      7.75596      3.82877         0.002048      0.002295     -0.013357
      6.02029      5.81259      3.88859        -0.000555      0.003778     -0.015497
      4.09056      3.79198      6.19313        -0.003294      0.010983     -0.035748
      2.27342      5.53903      3.84600         0.001408     -0.001452     -0.018016
      0.96607      4.46618      1.13637        -0.001468     -0.003354      0.005631
      5.95709      1.72863     11.69224         0.001484      0.002736      0.010022
      6.01349      5.72273      6.51431         0.006066      0.000832     -0.010367
      6.00274      1.81950      6.42744         0.009958     -0.002211     -0.036373
      7.89636      7.70308      9.19112         0.001221     -0.000977      0.007972
      7.88744      3.75154      9.38666         0.000885      0.001738      0.007461
      5.96451      1.82109      9.06608         0.001859     -0.000261      0.011846
      2.12660      1.79599      9.02677        -0.001290      0.000064      0.009260
      7.93180      3.78135      6.60665         0.002006      0.005981     -0.011063
      5.97480      1.62056      3.73497         0.006355     -0.006985     -0.056130
      2.01911      2.01246     11.71890         0.000831      0.000312      0.008107
      3.32638      3.08135     14.42913         0.000963     -0.002152      0.008061
      2.15828      7.33186      2.95532        -0.021562     -0.015782     -0.003666
      6.23830      7.61793      3.02775         0.016934     -0.015971     -0.004642
      2.15755      8.06133     12.61593         0.000971     -0.001306     -0.009113
      2.45769      3.58326     12.80381        -0.000851     -0.000216     -0.007177
      5.76138      7.76197     12.55864        -0.002164      0.004375     -0.006205
      0.35098      6.24586      0.77006         0.002378      0.000716      0.000676
      1.83412      3.96741      2.76328        -0.021348      0.025386     -0.002541
      3.96302      9.14068     14.80244        -0.000607     -0.004977     -0.007730
      2.14680      3.77561      7.78243         0.020775     -0.019026     -0.021524
      2.15833      7.69585      7.78502         0.020711      0.020271     -0.021293
      4.11801      5.81862      5.11866         0.007779     -0.027972      0.082970
      7.87661      5.80240     10.55560        -0.000526      0.001367     -0.015218
      4.13769      5.75884     10.46542         0.000979      0.003466     -0.017990
      4.09953      1.73897      5.00456         0.049020      0.004673      0.354800
      6.00048      7.69183      7.79285        -0.022831      0.028578     -0.028500
      5.98917      3.77188      7.79029        -0.021666     -0.028223     -0.028920
      7.84020      1.78395      5.11529        -0.003516     -0.000200      0.085694
      4.04607      1.84629     10.42526         0.000168     -0.001987     -0.018110
      7.85959      1.72460     10.46191        -0.001693      0.000374     -0.019159
      7.93194      5.69696      5.15573        -0.004788      0.001519      0.034939
      4.00751      1.56464      1.41261         0.006985     -0.010510     -0.048621
      3.88816      5.90576     14.82881        -0.000545      0.002852     -0.007645
      7.96952      5.97804     14.16627         0.001906     -0.000387     -0.006666
      4.20528      5.85530      1.03493         0.001649     -0.004878     -0.007315
      5.69191      3.72217     13.30452        -0.002281      0.000168     -0.013151
      6.28414      3.81856      2.27757         0.010071      0.008810      0.001076
      0.40358      1.64267      0.73690         0.001565     -0.002159     -0.003757
      7.77111      1.68593     14.54637         0.000075      0.001761     -0.004698
 -----------------------------------------------------------------------------------
    total drift:                               -0.013446     -0.015272      0.022357
```

## Frequencies at the wave vectors that the supercell holds, in THz

Further known sources of error: the phonons' missing dipole–dipole term.
